# Adsorption by DFT for S99: Fr3Pd5

Its self-consistent runs, the preliminary ones and those for corrections included. Energies and band edges depend on the cutoff and k-points, and different programs and functionals share no zero. A gap that is reported also takes in k-points off these meshes
| Program | Functional | Cutoff (eV) | Cell | Å³/atom | k-points | Energy (eV) | Band edges on its mesh (eV) | Pressure (GPa) | Largest force (eV/Å) |
| --- | --- | --- | --- | --- | --- | --- | --- | --- | --- |
| Our DFT code | r2scan+rvv10 | 500 | Fr6Pd10 | 34.414 | 8 | −158165.13211 |  | −0.066 | 0.0517 |
| Our DFT code | r2scan+rvv10 | 500 | Fr6Pd10 | 34.021 | 24 | −158165.18521 |  | 0.003 | 0.0043 |
| Our DFT code | r2scan+rvv10 | 500 | Fr6Pd10 | 34.021 | 50 | −158165.16929 |  | 0.024 | 0.0125 |
| Our DFT code | r2scan+rvv10 | 500 | Fr12Pd20 | 87.932 | 7 | −316320.67498 |  | −0.214 | 0.0063 |
| Our DFT code | r2scan+rvv10 | 500 | Fr12Pd20O1 | 85.267 | 4 | −316888.26349 |  | −0.244 | 0.3242 |
| Our DFT code | r2scan+rvv10 | 500 | Fr12Pd20O1 | 85.267 | 4 | −316888.14844 |  | −0.235 | 0.3352 |
| Our DFT code | r2scan+rvv10 | 500 | Fr12Pd20O1 | 85.267 | 4 | −316887.97439 |  | −0.186 | 0.3008 |
| Our DFT code | r2scan+rvv10 | 500 | Fr12Pd20O1 | 85.267 | 4 | −316888.45550 |  | −0.218 | 0.2072 |
| Our DFT code | r2scan+rvv10 | 500 | Fr12Pd20O1 | 85.267 | 4 | −316888.28413 |  | −0.219 | 0.2171 |
| Our DFT code | r2scan+rvv10 | 500 | Fr12Pd20O1 | 85.267 | 11 | −316888.43611 |  | −0.215 | 0.1684 |
| Our DFT code | r2scan+rvv10 | 500 | Fr12Pd20 | 87.932 | 11 | −316320.68650 |  | −0.216 | 0.0289 |
| Our DFT code | r2scan+rvv10 | 500 | Fr12Pd20 | 87.932 | 4 | −316320.63595 |  | −0.201 | 0.0846 |
| Our DFT code | r2scan+rvv10 | 500 | Fr12Pd20 | 87.932 | 4 | −316320.62900 |  | −0.213 | 0.0906 |
| Our DFT code | r2scan+rvv10 | 500 | Fr12Pd20C1O1 | 82.759 | 4 | −317140.72071 |  | −0.200 | 0.5097 |
| Our DFT code | r2scan+rvv10 | 500 | Fr12Pd20C1O1 | 82.759 | 4 | −317140.64154 |  | −0.246 | 0.5264 |
| Our DFT code | r2scan+rvv10 | 500 | Fr12Pd20C1O1 | 82.759 | 4 | −317140.43755 |  | −0.273 | 1.0615 |
| Our DFT code | r2scan+rvv10 | 500 | Fr12Pd20C1O1 | 82.759 | 4 | −317140.97255 |  | −0.204 | 0.1069 |
| Our DFT code | r2scan+rvv10 | 500 | Fr12Pd20C1O1 | 82.759 | 4 | −317140.97317 |  | −0.203 | 0.1105 |
| Our DFT code | r2scan+rvv10 | 500 | Fr12Pd20C1O1 | 82.759 | 11 | −317140.96220 |  | −0.199 | 0.1176 |
| Our DFT code | r2scan+rvv10 | 500 | Fr12Pd20 | 87.932 | 4 | −316320.63485 |  | −0.196 | 0.0836 |
| Our DFT code | r2scan+rvv10 | 500 | O1H2 | 650.000 | 1 | −599.93122 | −7.5152 −0.2824 | −0.000 | 0.0027 |
| Our DFT code | r2scan+rvv10 | 500 | H2 | 975.000 | 1 | −31.80139 | −10.7587 0.1264 | 0.000 | 0.0089 |
| Our DFT code | r2scan+rvv10 | 500 | O1C1 | 975.000 | 1 | −817.71846 | −9.3263 −1.5222 | 0.000 | 0.0030 |

Further known sources of error: the slab's atoms that were held still.
